# A search for the first reaction for F1-1: Sr2CdSi6Pb3O18

Its self-consistent runs, the preliminary ones and those for corrections included. Energies and band edges depend on the cutoff and k-points, and different programs and functionals share no zero
| Program | Functional | Cutoff (eV) | Cell | Å³/atom | k-points | Energy (eV) | Pressure (GPa) | Largest force (eV/Å) |
| --- | --- | --- | --- | --- | --- | --- | --- | --- |
| VASP | r2scan+rvv10 (spin) | 500 | Cd12Si12O36 | 12.807 | 5 | −692.58253 |  | 0.1661 |
| VASP | r2scan+rvv10 | 600 | Cd12Si12O36 | 12.590 | 4 | −692.69204 | 0.009 | 0.0105 |
| VASP | r2scan+rvv10 | 600 | Cd12Si12O36 | 12.590 | 13 | −692.69547 | 0.006 | 0.0107 |
| VASP | r2scan+rvv10 (spin) | 500 | Si12Pb12O36 | 15.133 | 4 | −1122.52062 |  | 0.1347 |
| VASP | r2scan+rvv10 | 600 | Si12Pb12O36 | 14.601 | 4 | −1122.73756 | 0.036 | 0.0083 |
| VASP | r2scan+rvv10 | 600 | Si12Pb12O36 | 14.601 | 13 | −1122.73753 | 0.019 | 0.0084 |
| VASP | r2scan+rvv10 (spin) | 500 | Sr4Si6Pb2O18 | 14.524 | 10 | −435.36730 |  | 0.1263 |
| VASP | r2scan+rvv10 | 600 | Sr4Si6Pb2O18 | 14.232 | 7 | −435.44160 | −0.001 | 0.0368 |
| VASP | r2scan+rvv10 | 600 | Sr4Si6Pb2O18 | 14.232 | 31 | −435.44196 | −0.001 | 0.0361 |
| VASP | r2scan+rvv10 (spin) | 500 | Si3O6 | 12.652 | 13 | −88.07432 |  | 0.0494 |
| VASP | r2scan+rvv10 | 600 | Si3O6 | 12.206 | 7 | −88.09408 | −0.076 | 0.0245 |
| VASP | r2scan+rvv10 | 600 | Si3O6 | 12.206 | 27 | −88.09413 | −0.072 | 0.0242 |
| VASP | r2scan+rvv10 (spin) | 500 | Cd4Si2O8 | 12.516 | 12 | −172.08434 |  | 0.0342 |
| VASP | r2scan+rvv10 | 600 | Cd4Si2O8 | 12.367 | 7 | −172.08360 | −0.014 | 0.0039 |
| VASP | r2scan+rvv10 | 600 | Cd4Si2O8 | 12.367 | 28 | −172.09028 | −0.012 | 0.0046 |
| VASP | r2scan+rvv10 (spin) | 500 | Sr6Si6O18 | 14.964 | 6 | −372.47990 |  | 0.1461 |
| VASP | r2scan+rvv10 | 600 | Sr6Si6O18 | 14.727 | 6 | −372.52200 | −0.017 | 0.0050 |
| VASP | r2scan+rvv10 | 600 | Sr6Si6O18 | 14.727 | 20 | −372.52221 | −0.023 | 0.0053 |
| VASP | r2scan+rvv10 (spin) | 500 | Cd2Si12Pb16O42 | 15.935 | 4 | −1435.55607 |  | 0.1085 |
| VASP | r2scan+rvv10 | 600 | Cd2Si12Pb16O42 | 14.892 | 2 | −1436.61924 | −0.055 | 0.0249 |
| VASP | r2scan+rvv10 | 600 | Cd2Si12Pb16O42 | 14.892 | 5 | −1436.62429 | −0.106 | 0.0243 |
| VASP | r2scan+rvv10 | 600 | C1O2 | 650.000 | 1 | −25.19197 | −0.000 | 0.0070 |
| VASP | r2scan+rvv10 | 600 | C1O2 | 650.000 | 1 | −25.19197 | −0.000 | 0.0072 |
| VASP | r2scan+rvv10 (spin) | 500 | C4O8 | 17.268 | 4 | −101.83379 |  | 0.3835 |
| VASP | r2scan+rvv10 | 600 | C4O8 | 13.412 | 4 | −102.13509 | −0.075 | 0.0238 |
| VASP | r2scan+rvv10 | 600 | C4O8 | 13.446 | 4 | −102.13466 | −0.008 | 0.0006 |
| VASP | r2scan+rvv10 | 600 | C4O8 | 13.446 | 15 | −102.13500 | −0.185 | 0.0004 |
| VASP | r2scan+rvv10 (spin) | 500 | C4O8 | 14.733 | 6 | −102.00402 |  | 0.3249 |
| VASP | r2scan+rvv10 | 600 | C4O8 | 13.441 | 4 | −102.13432 | −0.038 | 0.0099 |
| VASP | r2scan+rvv10 | 600 | C4O8 | 13.441 | 15 | −102.13514 | −0.208 | 0.0097 |
| VASP | r2scan+rvv10 (spin) | 500 | C2O4 | 14.759 | 18 | −50.96311 |  | 0.3321 |
| VASP | r2scan+rvv10 | 600 | C2O4 | 13.429 | 15 | −51.01568 | −0.078 | 0.0307 |
| VASP | r2scan+rvv10 | 600 | C2O4 | 13.429 | 60 | −51.01582 | −0.232 | 0.0301 |
| VASP | r2scan+rvv10 (spin) | 500 | Sr4C4O12 | 12.900 | 10 | −236.97039 |  | 0.2003 |
| VASP | r2scan+rvv10 | 600 | Sr4C4O12 | 12.672 | 8 | −237.03718 | 0.018 | 0.0064 |
| VASP | r2scan+rvv10 | 600 | Sr4C4O12 | 12.672 | 24 | −237.03838 | −0.061 | 0.0082 |
